# The removal of an element for F1-1: KRbAgSn3F9

Its self-consistent runs, the preliminary ones and those for corrections included. Energies and band edges depend on the cutoff and k-points, and different programs and functionals share no zero
| Program | Functional | Cutoff (eV) | Cell | Å³/atom | k-points | Energy (eV) | Pressure (GPa) | Largest force (eV/Å) |
| --- | --- | --- | --- | --- | --- | --- | --- | --- |
| VASP | r2scan+rvv10 (spin) | 500 | Rb2Ag2Sn6F18 | 20.101 | 7 | −332.13108 |  | 0.4805 |
| VASP | r2scan+rvv10 | 600 | Rb2Ag2Sn6F18 | 19.062 | 7 | −332.29647 | 0.023 | 0.0112 |
| VASP | r2scan+rvv10 (spin) | 500 | Rb2Ag2Sn6F18 | 19.598 | 7 | −328.65879 |  | 3.9602 |
| VASP | r2scan+rvv10 | 600 | Rb2Ag2Sn6F18 | 18.349 | 7 | −331.66423 | 0.750 | 0.6518 |
| VASP | r2scan+rvv10 | 600 | Rb2Ag2Sn6F18 | 17.649 | 7 | −332.19913 | −0.061 | 0.2657 |
| VASP | r2scan+rvv10 | 600 | Rb2Ag2Sn6F18 | 17.528 | 7 | −332.22047 | −0.007 | 0.0318 |
| VASP | r2scan+rvv10 | 600 | Rb2Ag2Sn6F18 | 17.528 | 36 | −332.22186 | −0.034 | 0.0330 |
| VASP | r2scan+rvv10 | 600 | Rb2Ag2Sn6F18 | 17.519 | 14 | −332.22188 | −0.004 | 0.0030 |
| VASP | r2scan+rvv10 | 600 | Rb2Ag2Sn6F18 | 19.062 | 26 | −332.29738 | 0.004 | 0.0100 |
| VASP | r2scan+rvv10 | 600 | Rb2Ag2Sn6F18 | 17.523 | 26 | −332.22223 | −0.006 | 0.0061 |
| VASP | r2scan+rvv10 (spin) | 500 | Sn6F16 | 15.813 | 8 | −248.16874 |  | 0.0863 |
| VASP | r2scan+rvv10 | 600 | Sn6F16 | 15.065 | 6 | −248.22424 | −0.114 | 0.0064 |
| VASP | r2scan+rvv10 | 600 | Sn6F16 | 15.065 | 21 | −248.22328 | −0.092 | 0.0077 |
| VASP | r2scan+rvv10 (spin) | 500 | Sn8F16 | 18.086 | 6 | −297.78426 |  | 0.1090 |
| VASP | r2scan+rvv10 | 600 | Sn8F16 | 16.644 | 6 | −297.94433 | 0.050 | 0.0166 |
| VASP | r2scan+rvv10 | 600 | Sn8F16 | 16.644 | 20 | −297.94748 | 0.074 | 0.0172 |
| VASP | r2scan+rvv10 (spin) | 500 | Rb2Sn1F6 | 16.778 | 10 | −100.25973 |  | 0.0145 |
| VASP | r2scan+rvv10 | 600 | Rb2Sn1F6 | 16.288 | 10 | −100.26470 | 0.036 | 0.0034 |
| VASP | r2scan+rvv10 | 600 | Rb2Sn1F6 | 16.288 | 26 | −100.26625 | 0.010 | 0.0045 |
| VASP | r2scan+rvv10 (spin) | 500 | Rb2Ag2Sn6F18 | 19.686 | 7 | −333.52457 |  | 0.6091 |
| VASP | r2scan+rvv10 | 600 | Rb2Ag2Sn6F18 | 16.817 | 6 | −334.39872 | −0.013 | 0.3010 |
| VASP | r2scan+rvv10 | 600 | Rb2Ag2Sn6F18 | 16.716 | 6 | −334.45754 | −0.026 | 0.0386 |
| VASP | r2scan+rvv10 (spin) | 500 | Rb2Ag2Sn6F18 | 17.523 | 7 | −332.21916 |  | 0.0438 |
| VASP | r2scan+rvv10 | 600 | Rb2Ag2Sn6F18 | 17.519 | 7 | −332.22070 | 0.039 | 0.0080 |
| VASP | r2scan+rvv10 | 600 | Rb2Ag2Sn6F18 | 17.519 | 36 | −332.22227 | −0.020 | 0.0077 |
| VASP | r2scan+rvv10 | 600 | Rb2Ag2Sn6F18 | 17.523 | 26 | −332.22221 | −0.024 | 0.0062 |
